# More states and competing phases in DFT: Mg5Zn4O2F14

DFT here is VASP in r²SCAN+rVV10.

Zn, as DFT relaxed it:
P63/mmc; a 2.604, b 2.604, c 4.843, α 90.0, β 90.0, γ 120.0
Zn 2c 0.333 0.667 0.250
Zn has 12 neighbours at 2.60–2.85 Å.

The relaxation of Zn on the coarser k-mesh, printed by the script:
step  energy/eV  volume/Å³  force/(eV/Å)  pressure/GPa  cycles
   1  -17.00328     28.966             0        -1.543       7
   2  -17.00461     28.389             0        -0.042      10
   3  -17.00319     28.182             0         1.445      11
   4  -17.00615     28.435             0         0.099      10

VASP's OSZICAR for Zn, on the final 15×15×7 k-mesh:
       N       E                     dE             d eps       ncg     rms          rms(c)
DAV:   1    -0.170646590798E+02   -0.17065E+02   -0.71358E-01 10224   0.214E+01    0.147E+00
DAV:   2    -0.169965380678E+02    0.68121E-01   -0.40969E-01  9984   0.193E+01    0.206E-01
DAV:   3    -0.169961151531E+02    0.42291E-03   -0.14013E-02  9248   0.351E+00    0.881E-02
DAV:   4    -0.169959216898E+02    0.19346E-03   -0.81515E-04 11712   0.557E-01    0.245E-02
DAV:   5    -0.169959323335E+02   -0.10644E-04   -0.93482E-05  8352   0.289E-01    0.388E-03
DAV:   6    -0.169959486733E+02   -0.16340E-04   -0.24525E-06 10624   0.239E-02    0.349E-04
DAV:   7    -0.169959488236E+02   -0.15032E-06   -0.70938E-08  5088   0.764E-03
   1 F= -.16995949E+02 E0= -.16995487E+02  d E =-.923947E-03

MgZn2F6, as DFT relaxed it:
P42/mnm; a 4.660, b 4.660, c 9.275, α 90.0, β 90.0, γ 90.0
Mg 2a 0.000 0.000 0.000
Zn 4e 0.000 0.000 0.334
F 8j 0.305 0.305 0.337
F 4f 0.299 0.299 0.000
Mg has 6 F at 1.97–1.98 Å; Zn has 6 F at 2.01–2.04 Å.

The relaxation of MgZn2F6 on the coarser k-mesh, printed by the script:
step   energy/eV  volume/Å³  force/(eV/Å)  pressure/GPa  cycles
   1  -130.34647    203.547        0.0876        -1.169      10
   2    -130.358    201.373        0.0022        -0.047      13

VASP's OSZICAR for MgZn2F6, on the final 5×5×3 k-mesh:
       N       E                     dE             d eps       ncg     rms          rms(c)
DAV:   1    -0.130388235859E+03   -0.13039E+03   -0.35614E+00  3812   0.236E+01    0.158E+00
DAV:   2    -0.130357448383E+03    0.30787E-01   -0.24684E-01  3112   0.245E+01    0.530E-01
DAV:   3    -0.130360311066E+03   -0.28627E-02   -0.41124E-02  4008   0.222E+00    0.260E-01
DAV:   4    -0.130358263451E+03    0.20476E-02   -0.26615E-03  4296   0.264E+00    0.697E-02
DAV:   5    -0.130358336985E+03   -0.73534E-04   -0.13033E-03  4104   0.853E-01    0.434E-02
DAV:   6    -0.130358282699E+03    0.54286E-04   -0.24915E-04  4320   0.331E-01    0.221E-02
DAV:   7    -0.130358338104E+03   -0.55405E-04   -0.61059E-05  3320   0.135E-01    0.831E-03
DAV:   8    -0.130358350794E+03   -0.12690E-04   -0.18163E-05  2496   0.142E-01    0.727E-03
DAV:   9    -0.130358338987E+03    0.11807E-04   -0.72528E-06  1596   0.108E-01    0.141E-03
DAV:  10    -0.130358339316E+03   -0.32910E-06   -0.10937E-06  1536   0.140E-02
   1 F= -.13035834E+03 E0= -.13035834E+03  d E =-.124749E-12

MgZnF4, as DFT relaxed it:
Pnc2; a 5.081, b 4.603, c 5.581, α 90.0, β 90.0, γ 90.0
Mg 2b 0.500 0.000 0.844
Zn 2a 0.000 0.000 0.162
F 4c 0.825 0.228 0.885
F 4c 0.337 0.235 0.111
Mg has 6 F at 1.96–2.02 Å; Zn has 6 F at 1.98–2.07 Å.

The relaxation of MgZnF4 on the coarser k-mesh, printed by the script:
step  energy/eV  volume/Å³  force/(eV/Å)  pressure/GPa  cycles
   1  -86.43545    132.048        0.0625        -1.266      10
   2  -86.44362    130.538        0.0023        -0.072      13

VASP's OSZICAR for MgZnF4, on the final 5×5×4 k-mesh:
       N       E                     dE             d eps       ncg     rms          rms(c)
DAV:   1    -0.864714908588E+02   -0.86471E+02   -0.20210E+00  5332   0.255E+01    0.117E+00
DAV:   2    -0.864444659779E+02    0.27025E-01   -0.17304E-01  4512   0.239E+01    0.412E-01
DAV:   3    -0.864453872197E+02   -0.92124E-03   -0.23451E-02  5488   0.213E+00    0.233E-01
DAV:   4    -0.864447180597E+02    0.66916E-03   -0.10413E-03  5976   0.129E+00    0.930E-02
DAV:   5    -0.864444155275E+02    0.30253E-03   -0.30031E-04  5608   0.239E-01    0.112E-02
DAV:   6    -0.864444327078E+02   -0.17180E-04   -0.10727E-05  3728   0.194E-01    0.336E-03
DAV:   7    -0.864444276158E+02    0.50920E-05   -0.36877E-06  2560   0.147E-01    0.163E-03
DAV:   8    -0.864444297505E+02   -0.21348E-05   -0.13278E-06  2592   0.236E-02
   1 F= -.86444430E+02 E0= -.86444430E+02  d E =-.111678E-12
